# Inelastic neutron scattering: LiScAlPbBr9, polymorph F3

The nominal charges in LiScAlPbBr9 are Li +1, Sc +3, Al +3, Pb +2 and Br -1.

Inelastic neutron scattering of polymorph F3: peaks of a powder's coherent one-phonon spectrum at 20 K, from the learned potential's phonons, averaged over Q from 2 to 10 1/Å
Polymorph F3's values are those of ordering F3-1 (P-1, 26 atoms) alone. It stands for 100% of the weight at 300 K, which is its own and that of any other orderings that weren't calculated and are assigned to it. It is periodic, so disorder among the sites isn't included.
A peak is a bin, 0.71 meV wide, that stands over three combined standard errors above the dip between it and any higher one. The search starts after the first bin that lies wholly above 0.1 THz, and at most the ten highest are listed.
| Energy (meV) | THz | S (fm² per meV and atom) | Standard error of S over ten batches of directions |
| --- | --- | --- | --- |
| 2.5 | 0.60 | 0.6683 | ±0.0137 |
| 8.2 | 1.98 | 0.3759 | ±0.0026 |
| 12.5 | 3.01 | 0.1926 | ±0.0029 |
| 13.9 | 3.36 | 0.2284 | ±0.0038 |
| 16.7 | 4.05 | 0.1499 | ±0.0021 |
| 21.7 | 5.25 | 0.0478 | ±0.0009 |
| 23.1 | 5.59 | 0.0237 | ±0.0012 |
| 26.7 | 6.46 | 0.0714 | ±0.0016 |
| 31.7 | 7.66 | 0.1046 | ±0.0037 |
| 37.4 | 9.04 | 0.0553 | ±0.0014 |

Limits and warnings
The bars cover the sampling alone. Incoherent scattering, absorption, scattering by several phonons and the modes' widths are left out, as is which Q and E an instrument can reach.
With the force constants interpolated between the supercell's own wave vectors, F3 has imaginary modes down to 0.28i THz, which are left out of any sum that meets them. At q = (−8/29, −1/29, −11/29) in the conventional cell's reciprocal axes, interpolation gives 0.28i THz, and a supercell that holds that wave vector gives 0.44 THz. So that mode is an artefact of the interpolation.
In F3 48% of the rms force at 300 K isn't harmonic, so its values at that temperature and above are rough.
For Li in F3 43% of the rms force isn't harmonic at 100 K, so that element's motion is rough from there.
No separate long-range electric term is added to the phonons, so the splitting of longitudinal from transverse optical modes is missing at Γ and rough near it.

Wall time and hardware
The phonons, the pair distributions and the neutron spectra together, in the learned potential, for F3 (26 atoms in the cell): 14 s on one H100 and 20 CPU cores, both shared with up to five other calculations.
